# A search for the first reaction for F1-1: Mg5Sn4O2F14

Its self-consistent runs, the preliminary ones and those for corrections included. Energies and band edges depend on the cutoff and k-points, and different programs and functionals share no zero
| Program | Functional | Cutoff (eV) | Cell | Å³/atom | k-points | Energy (eV) | Pressure (GPa) | Largest force (eV/Å) |
| --- | --- | --- | --- | --- | --- | --- | --- | --- |
| VASP | r2scan+rvv10 (spin) | 500 | Mg2F4 | 10.788 | 20 | −42.61829 |  | 0.0567 |
| VASP | r2scan+rvv10 | 600 | Mg2F4 | 10.663 | 16 | −42.62235 | −0.072 | 0.0026 |
| VASP | r2scan+rvv10 | 600 | Mg2F4 | 10.663 | 63 | −42.62247 | −0.071 | 0.0030 |
| VASP | r2scan+rvv10 (spin) | 500 | Sn8F16 | 18.086 | 6 | −297.78426 |  | 0.1090 |
| VASP | r2scan+rvv10 | 600 | Sn8F16 | 16.643 | 6 | −297.94441 | 0.045 | 0.0163 |
| VASP | r2scan+rvv10 | 600 | Sn8F16 | 16.643 | 20 | −297.94744 | 0.075 | 0.0169 |
| VASP | r2scan+rvv10 (spin) | 500 | Sn2O4 | 12.091 | 15 | −83.33456 |  | 0.0493 |
| VASP | r2scan+rvv10 | 600 | Sn2O4 | 12.034 | 12 | −83.33603 | −0.226 | 0.0032 |
| VASP | r2scan+rvv10 | 600 | Sn2O4 | 12.034 | 42 | −83.34061 | −0.148 | 0.0051 |
| VASP | r2scan+rvv10 (spin) | 500 | Ca10F5 | 28.522 | 6 | −161.09037 |  | 0.1512 |
| VASP | r2scan+rvv10 (spin) | 600 | Ca10F5 | 28.144 | 13 | −161.16098 | 0.001 | 0.0221 |
| VASP | r2scan+rvv10 | 500 | Ca10F5 | 28.144 | 21 | −160.84768 |  | 0.0874 |
| VASP | r2scan+rvv10 (spin) | 500 | Ca10F5 | 28.144 | 21 | −160.86506 |  | 0.0876 |
| VASP | r2scan+rvv10 (spin) | 600 | Ca10F5 | 28.144 | 36 | −161.15312 | −0.016 | 0.0384 |
| VASP | r2scan+rvv10 (spin) | 500 | Ca2F6 | 11.819 | 18 | −65.28829 |  | 0.0969 |
| VASP | r2scan+rvv10 (spin) | 600 | Ca2F6 | 11.754 | 32 | −65.27925 | −0.020 | 0.0066 |
| VASP | r2scan+rvv10 | 500 | Ca2F6 | 11.754 | 48 | −65.31796 |  | 0.0132 |
| VASP | r2scan+rvv10 (spin) | 500 | Ca2F6 | 11.754 | 48 | −65.28390 |  | 0.0110 |
| VASP | r2scan+rvv10 (spin) | 500 | Ca2F6 | 11.754 | 48 | −65.28541 |  | 0.0081 |
| VASP | r2scan+rvv10 (spin) | 500 | Ca2F6 | 11.754 | 48 | −65.31796 |  | 0.0141 |
| VASP | r2scan+rvv10 (spin) | 500 | Ca4F12 | 11.754 | 42 | −130.63603 |  | 0.0121 |
| VASP | r2scan+rvv10 (spin) | 500 | Ca2F6 | 11.754 | 53 | −65.28646 |  | 0.0108 |
| VASP | r2scan+rvv10 (spin) | 500 | Ca4F12 | 11.754 | 28 | −130.64431 |  | 0.0169 |
| VASP | r2scan+rvv10 | 600 | Ca2F6 | 11.754 | 138 | −65.28955 | −0.586 | 0.0094 |
| VASP | r2scan+rvv10 (spin) | 500 | Ca1F2 | 13.533 | 10 | −30.16720 |  | 0.0000 |
| VASP | r2scan+rvv10 | 600 | Ca1F2 | 13.219 | 8 | −30.17696 | 0.033 | 0.0000 |
| VASP | r2scan+rvv10 | 600 | Ca1F2 | 13.219 | 29 | −30.17706 | 0.017 | 0.0000 |
| VASP | r2scan+rvv10 (spin) | 500 | Ca4F8 | 12.305 | 12 | −120.42224 |  | 0.0464 |
| VASP | r2scan+rvv10 | 600 | Ca4F8 | 12.062 | 10 | −120.42164 | −0.067 | 0.0078 |
| VASP | r2scan+rvv10 | 600 | Ca4F8 | 12.062 | 36 | −120.42181 | −0.007 | 0.0057 |
| VASP | r2scan+rvv10 (spin) | 500 | Ca2F4 | 15.940 | 12 | −59.77253 |  | 0.0643 |
| VASP | r2scan+rvv10 | 600 | Ca2F4 | 15.615 | 9 | −59.76114 | 0.026 | 0.0021 |
| VASP | r2scan+rvv10 | 600 | Ca2F4 | 15.615 | 33 | −59.76117 | 0.016 | 0.0021 |
| VASP | r2scan+rvv10 (spin) | 500 | Ca2Mg2F8 | 12.230 | 15 | −102.52708 |  | 0.0413 |
| VASP | r2scan+rvv10 | 600 | Ca2Mg2F8 | 12.033 | 10 | −102.52344 | −0.020 | 0.0019 |
| VASP | r2scan+rvv10 | 600 | Ca2Mg2F8 | 12.033 | 48 | −102.52342 | −0.027 | 0.0020 |
| VASP | r2scan+rvv10 (spin) | 500 | Ca2Sn4F12 | 16.546 | 11 | −209.42508 |  | 0.0591 |
| VASP | r2scan+rvv10 | 600 | Ca2Sn4F12 | 15.951 | 10 | −209.44412 | 0.060 | 0.0200 |
| VASP | r2scan+rvv10 | 600 | Ca2Sn4F12 | 15.951 | 43 | −209.44467 | 0.045 | 0.0200 |
| VASP | r2scan+rvv10 (spin) | 500 | Mg2F4 | 10.794 | 15 | −42.63151 |  | 0.0286 |
| VASP | r2scan+rvv10 | 600 | Mg2F4 | 10.663 | 12 | −42.62252 | −0.068 | 0.0003 |
| VASP | r2scan+rvv10 | 600 | Mg2F4 | 10.663 | 42 | −42.62253 | −0.066 | 0.0005 |
| VASP | r2scan+rvv10 (spin) | 500 | Sn12O24 | 12.013 | 6 | −499.65001 |  | 0.0407 |
| VASP | r2scan+rvv10 | 600 | Sn12O24 | 11.934 | 6 | −499.66321 | 0.078 | 0.0116 |
| VASP | r2scan+rvv10 | 600 | Sn12O24 | 11.934 | 18 | −499.67825 | 0.047 | 0.0098 |
